# Carrier masses: Li4Fe2SnBr14, polymorph S271

The nominal charges in Li4Fe2SnBr14 are Li +1, Fe +3, Sn +4 and Br -1.

Band edges (VASP, r²SCAN+U without spin–orbit coupling; interpolated by BoltzTraP2)
| State | Share that it stands for at 300 K | k-points | Valence top (eV) | Conduction bottom (eV) | Gap (eV) | Fit's miss at held-out points (meV) |
| --- | --- | --- | --- | --- | --- | --- |
| S271 | 1.00 | 76 | −0.555 | 1.732 | 2.287 | 1.9 |

Spins
U − J is 2.2 eV on Fe d, as fixed by matching HSE06's moment in this compound. The moments were started opposed, as in the lowest of the calculated orders that fit this cell, and the cell ended with 0.0 μB. That state is kept at every temperature.

Effective masses at 300 K and a net doping of 10¹⁷ per cm³, in mₑ (BoltzTraP2; the conductivity mass is the harmonic mean of three perpendicular axes; k and [u v w], a lattice direction within 8°, refer to the cell that was run, which may be oblique and unlike the conventional one, and directions in round brackets are Cartesian in its frame; ± is the largest change with a tenth of the k-points left out)
| State | Carriers | Edge at k | Valleys there, with spin | Band's width (eV) | Conductivity mass | Lightest | Heaviest | Density-of-states mass |
| --- | --- | --- | --- | --- | --- | --- | --- | --- |
| S271 | holes | (0, 0, 0.5) | 2 | 0.15 | 9.38 ± 0.13 | 4.1 along [1 0 0] | over 30 along [1 1 2] | 7.6 |
| S271 | electrons | (0, 0, 0) | 2 | 0.05 | over 30 | 13 along [0 1 2] | over 30 along (0.94, 0.01, 0.33) | flat |

The undoped crystal, with the gap for atoms at rest as these bands have it
| State | T (K) | Gap (eV) | N_c (per cm³) | N_v (per cm³) | Carriers of each kind (per cm³) |
| --- | --- | --- | --- | --- | --- |
| S271 | 300 | 2.29 | 1.7×10²¹ | 5.3×10²⁰ | 58 |
| S271 | 600 | 2.29 | 3.7×10²¹ | 1.3×10²¹ | 5.4×10¹¹ |
| S271 | 900 | 2.29 | 5.5×10²¹ | 2.0×10²¹ | 1.3×10¹⁵ |

No mobility from the Boltzmann equation
For holes and electrons: Moments that heat has disordered would scatter the carriers and change their bands, which this calculation leaves out.

The open shells' filling is the one in which this run settled, from one start. If another filling lies lower, the gap could differ, and the masses by far more than their error bars.

Wall time and hardware
BoltzTraP2, four fits of the bands with their transport sums; 21 atoms; 28 s on 4 CPUs (AMD EPYC)
BoltzTraP2, one fit with the sums for the Hall factor; 21 atoms; 40 s on 16 CPUs (AMD EPYC)
